# Ordering by a cluster expansion and Monte Carlo: Na2Li2TiSiF12

DFT here is VASP in r²SCAN+rVV10.

## The cells

The lattice of Na2Li2TiSiF12 (F1), in its primitive cell (Å, degrees and fractional coordinates), with the shared sites' fillings Li 0.5, Na 0.5; Si 0.5, Ti 0.5
P2_12_12; a 4.811, b 4.951, c 8.722, α 90.0, β 90.0, γ 90.0
Li/Na 0.500 0.000 0.023
Li/Na 0.000 0.500 0.977
F 0.808 0.838 0.602
F 0.692 0.338 0.398
F 0.192 0.162 0.602
F 0.236 0.733 0.754
F 0.808 0.835 0.890
F 0.692 0.335 0.110
F 0.192 0.165 0.890
F 0.308 0.662 0.398
F 0.736 0.767 0.246
F 0.764 0.267 0.754
F 0.308 0.665 0.110
F 0.264 0.233 0.246
Li/Na 0.500 0.500 0.615
Li/Na 0.000 0.000 0.385
Si/Ti 0.500 0.500 0.257
Si/Ti 0.000 0.000 0.743

The last line of VASP's OSZICAR on the fine mesh, in eV for the primitive cell
O1, 36 atoms: 1 F= -.26846011E+03 E0= -.26846011E+03  d E =-.237566E-12
O2, 36 atoms: 1 F= -.26845571E+03 E0= -.26845571E+03  d E =-.138139E-23
F1-1, 36 atoms: 1 F= -.26845094E+03 E0= -.26845094E+03  d E =-.238827E-12
O6, 36 atoms: 1 F= -.26817731E+03 E0= -.26817731E+03  d E =-.121527E-27
F1-15, 36 atoms: 1 F= -.26816978E+03 E0= -.26816978E+03  d E =-.493527E-19
O8, 36 atoms: 1 F= -.26810808E+03 E0= -.26810808E+03  d E =-.832205E-11
O9, 36 atoms: 1 F= -.26810094E+03 E0= -.26810094E+03  d E =-.708658E-17
O11, 36 atoms: 1 F= -.26804258E+03 E0= -.26804258E+03  d E =-.107962E-11
O12, 36 atoms: 1 F= -.26802286E+03 E0= -.26802286E+03  d E =-.150313E-57
O13, 18 atoms: 1 F= -.13400106E+03 E0= -.13400106E+03  d E =-.382803E-19
O14, 18 atoms: 1 F= -.13400094E+03 E0= -.13400094E+03  d E =-.223464E-21
F1-SQS, 36 atoms: 1 F= -.26783972E+03 E0= -.26783972E+03  d E =-.757004E-15
O17, 18 atoms: 1 F= -.13384268E+03 E0= -.13384268E+03  d E =-.363027E-32
O18, 18 atoms: 1 F= -.13384238E+03 E0= -.13384238E+03  d E =-.537522E-39
O19, 18 atoms: 1 F= -.13365544E+03 E0= -.13365544E+03  d E =-.104605E-15

Orderings in DFT, in meV per atom from the lowest. Those without an earlier name are named O with their rank
| Ordering | Atoms | Space group | Volume (Å³/atom) | Gap in r²SCAN+rVV10 (eV) | DFT | Predicted with it left out |
| --- | --- | --- | --- | --- | --- | --- |
| O1 | 36 | P2_1 | 11.30 | 5.384 | 0.00 | −0.01 |
| O2 | 36 | P2_1 | 11.31 | 5.345 | 0.12 | 0.36 |
| F1-1 | 36 | P2_12_12 | 11.32 | 5.335 | 0.25 | 0.06 |
| F1-2 | 18 | P2 | 11.31 | 5.360 | 0.55 | 1.39 |
| S16 | 36 | C2 | 11.31 | 5.286 | 1.32 | 0.81 |
| O6 | 36 | P1 | 11.42 | 5.381 | 7.86 | 7.40 |
| F1-15 | 36 | P1 | 11.40 | 5.226 | 8.06 | 5.12 |
| O8 | 36 | P2_1 | 11.34 | 5.226 | 9.78 | 9.50 |
| O9 | 36 | P1 | 11.28 | 5.263 | 9.98 | 10.83 |
| O10 | 36 | P1 | 11.41 | 5.250 | 10.11 | 10.71 |
| O11 | 36 | P1 | 11.40 | 5.415 | 11.60 | 10.88 |
| O12 | 36 | P1 | 11.45 | 5.355 | 12.15 | 12.62 |
| O13 | 18 | P1 | 11.44 | 5.440 | 12.72 | 13.09 |
| O14 | 18 | P2 | 11.44 | 5.450 | 12.73 | 14.50 |
| F1-SQS | 36 | P1 | 11.31 | 5.323 | 17.23 | 16.54 |
| O16 | 36 | P1 | 11.44 | 5.198 | 17.72 | 16.57 |
| O17 | 18 | P1 | 11.46 | 5.209 | 21.52 | 19.25 |
| O18 | 18 | P1 | 11.45 | 5.219 | 21.54 | 23.34 |
| O19 | 18 | P1 | 11.26 | 5.318 | 31.92 | 32.71 |

## The lowest new orderings as DFT relaxed them

O1: a 4.959, b 8.626, c 9.511, α 89.9, β 90.0, γ 90.0
Li 0.990 0.458 0.130
Li 0.509 0.552 0.380
F 0.850 0.900 0.982
F 0.350 0.100 0.018
F 0.138 0.877 0.276
F 0.724 0.729 0.280
F 0.826 0.591 0.988
F 0.326 0.409 0.012
F 0.151 0.598 0.272
F 0.634 0.103 0.241
F 0.801 0.275 0.020
F 0.301 0.725 0.980
F 0.653 0.414 0.240
F 0.180 0.277 0.236
Na 0.501 0.879 0.132
Na 0.999 0.107 0.383
Ti 0.491 0.258 0.128
Si 0.008 0.735 0.378
Li 0.009 0.448 0.620
Li 0.490 0.542 0.870
F 0.875 0.873 0.483
F 0.375 0.127 0.517
F 0.134 0.897 0.759
F 0.680 0.723 0.764
F 0.868 0.593 0.480
F 0.368 0.407 0.520
F 0.153 0.586 0.760
F 0.638 0.123 0.724
F 0.792 0.273 0.525
F 0.292 0.727 0.475
F 0.651 0.402 0.728
F 0.224 0.271 0.720
Na 0.499 0.893 0.617
Na 0.001 0.121 0.868
Si 0.508 0.265 0.622
Ti 0.991 0.742 0.872
Energy 0.00 meV per atom.

O2: a 4.762, b 8.624, c 9.910, α 90.0, β 90.0, γ 90.0
Li 0.503 0.050 0.629
Li 0.995 0.959 0.879
F 0.200 0.626 0.055
F 0.285 0.378 0.815
F 0.787 0.605 0.702
F 0.797 0.774 0.980
F 0.198 0.906 0.053
F 0.282 0.098 0.805
F 0.784 0.914 0.707
F 0.700 0.374 0.945
F 0.297 0.226 0.020
F 0.226 0.779 0.782
F 0.698 0.094 0.947
F 0.686 0.231 0.736
Na 0.503 0.608 0.883
Na 0.997 0.379 0.634
Si 0.492 0.236 0.878
Ti 0.009 0.759 0.627
Li 0.495 0.041 0.121
Li 0.003 0.950 0.371
F 0.230 0.601 0.557
F 0.287 0.395 0.298
F 0.785 0.622 0.185
F 0.793 0.774 0.471
F 0.239 0.909 0.542
F 0.284 0.086 0.293
F 0.782 0.902 0.195
F 0.730 0.399 0.443
F 0.293 0.226 0.529
F 0.186 0.769 0.264
F 0.739 0.091 0.458
F 0.726 0.221 0.218
Na 0.497 0.621 0.366
Na 0.003 0.392 0.117
Ti 0.509 0.241 0.373
Si 0.992 0.764 0.122
Energy 0.12 meV per atom.

O6: a 4.833, b 9.885, c 9.996, α 120.5, β 91.2, γ 88.4
Li 0.483 0.019 0.013
Na 0.970 0.750 0.019
F 0.194 0.113 0.379
F 0.279 0.971 0.605
F 0.792 0.758 0.390
F 0.776 0.989 0.232
F 0.188 0.974 0.101
F 0.310 0.120 0.916
F 0.775 0.613 0.111
F 0.694 0.130 0.597
F 0.286 0.291 0.785
F 0.178 0.753 0.238
F 0.734 0.281 0.911
F 0.761 0.973 0.746
Na 0.496 0.931 0.373
Li 0.990 0.795 0.599
Ti 0.511 0.119 0.753
Si 0.994 0.619 0.250
Li 0.488 0.472 0.972
Li 0.012 0.273 0.048
F 0.201 0.628 0.393
F 0.341 0.453 0.594
F 0.815 0.272 0.385
F 0.816 0.471 0.242
F 0.207 0.474 0.110
F 0.341 0.612 0.905
F 0.801 0.139 0.106
F 0.699 0.644 0.594
F 0.209 0.757 0.742
F 0.218 0.249 0.233
F 0.654 0.824 0.906
F 0.802 0.529 0.778
Na 0.500 0.441 0.376
Na 0.009 0.304 0.612
Ti 0.503 0.635 0.747
Si 0.998 0.124 0.244
Energy 7.86 meV per atom.

O8: a 4.977, b 8.639, c 9.494, α 90.3, β 90.0, γ 90.0
Na 0.982 0.472 0.139
Li 0.524 0.544 0.376
F 0.861 0.894 0.970
F 0.361 0.106 0.030
F 0.132 0.917 0.279
F 0.728 0.715 0.265
F 0.841 0.617 0.965
F 0.341 0.383 0.035
F 0.213 0.617 0.282
F 0.644 0.109 0.233
F 0.766 0.262 0.032
F 0.266 0.738 0.968
F 0.619 0.387 0.242
F 0.211 0.243 0.238
Na 0.500 0.877 0.124
Li 0.996 0.115 0.355
Si 0.490 0.245 0.135
Ti 0.010 0.758 0.393
Li 0.024 0.456 0.624
Na 0.482 0.528 0.861
F 0.814 0.901 0.492
F 0.314 0.099 0.508
F 0.144 0.891 0.767
F 0.711 0.757 0.762
F 0.853 0.588 0.490
F 0.353 0.412 0.510
F 0.119 0.613 0.758
F 0.632 0.083 0.721
F 0.807 0.244 0.490
F 0.307 0.756 0.510
F 0.713 0.383 0.718
F 0.228 0.285 0.735
Li 0.496 0.885 0.645
Na 1.000 0.123 0.876
Ti 0.510 0.242 0.607
Si 0.990 0.755 0.865
Energy 9.78 meV per atom.

O9: a 4.975, b 8.578, c 9.513, α 89.9, β 90.4, γ 90.2
Li 0.021 0.055 0.252
Na 0.477 0.967 0.025
F 0.831 0.597 0.381
F 0.325 0.381 0.354
F 0.139 0.612 0.114
F 0.698 0.737 0.116
F 0.870 0.914 0.383
F 0.376 0.098 0.356
F 0.093 0.893 0.115
F 0.621 0.400 0.162
F 0.771 0.264 0.373
F 0.324 0.748 0.362
F 0.694 0.126 0.166
F 0.244 0.220 0.149
Li 0.495 0.602 0.236
Na 1.000 0.376 0.012
Si 0.506 0.253 0.263
Si 0.975 0.743 0.013
Na 0.983 0.016 0.737
Li 0.538 0.954 0.489
F 0.852 0.599 0.911
F 0.347 0.414 0.853
F 0.160 0.580 0.588
F 0.750 0.783 0.607
F 0.813 0.875 0.908
F 0.327 0.107 0.852
F 0.234 0.882 0.592
F 0.665 0.415 0.636
F 0.790 0.231 0.854
F 0.248 0.766 0.910
F 0.636 0.105 0.622
F 0.181 0.251 0.625
Na 0.502 0.640 0.755
Li 0.985 0.386 0.501
Ti 0.489 0.261 0.738
Ti 0.028 0.742 0.480
Energy 9.98 meV per atom.

O11: a 4.910, b 8.628, c 9.685, α 90.6, β 89.8, γ 90.0
Na 0.985 0.987 0.245
Li 0.518 0.965 0.987
F 0.798 0.591 0.420
F 0.325 0.410 0.339
F 0.176 0.590 0.072
F 0.794 0.757 0.123
F 0.754 0.898 0.428
F 0.313 0.109 0.356
F 0.220 0.870 0.071
F 0.671 0.400 0.134
F 0.780 0.229 0.353
F 0.206 0.774 0.357
F 0.636 0.087 0.131
F 0.185 0.240 0.119
Na 0.496 0.626 0.242
Li 0.000 0.391 0.997
Ti 0.485 0.253 0.236
Si 0.015 0.735 0.990
Na 0.012 0.038 0.762
Li 0.481 0.017 0.507
F 0.817 0.603 0.911
F 0.354 0.388 0.865
F 0.199 0.601 0.595
F 0.737 0.755 0.657
F 0.842 0.883 0.913
F 0.402 0.107 0.853
F 0.194 0.909 0.592
F 0.642 0.412 0.669
F 0.800 0.260 0.860
F 0.244 0.735 0.860
F 0.672 0.135 0.647
F 0.238 0.246 0.660
Li 0.504 0.609 0.757
Na 0.996 0.373 0.507
Si 0.517 0.263 0.761
Ti 0.983 0.747 0.511
Energy 11.60 meV per atom.

O12: a 4.898, b 8.707, c 9.668, α 90.8, β 89.9, γ 89.8
Li 0.997 0.995 0.253
Na 0.498 0.977 0.005
F 0.865 0.616 0.403
F 0.315 0.384 0.324
F 0.136 0.572 0.087
F 0.690 0.758 0.101
F 0.854 0.893 0.406
F 0.296 0.107 0.318
F 0.153 0.877 0.112
F 0.708 0.377 0.177
F 0.704 0.231 0.389
F 0.280 0.766 0.401
F 0.700 0.101 0.174
F 0.299 0.241 0.108
Na 0.492 0.610 0.253
Li 0.018 0.366 0.022
Si 0.504 0.244 0.248
Ti 0.993 0.732 0.985
Li 0.014 0.020 0.749
Na 0.495 0.005 0.503
F 0.806 0.599 0.874
F 0.278 0.408 0.850
F 0.160 0.618 0.601
F 0.725 0.758 0.608
F 0.856 0.903 0.885
F 0.308 0.105 0.841
F 0.144 0.894 0.607
F 0.649 0.428 0.658
F 0.757 0.264 0.900
F 0.304 0.750 0.875
F 0.731 0.123 0.668
F 0.260 0.230 0.612
Li 0.504 0.632 0.729
Na 0.994 0.388 0.497
Ti 0.499 0.270 0.759
Si 0.004 0.753 0.505
Energy 12.15 meV per atom.

O13: a 4.872, b 4.932, c 8.577, α 90.0, β 89.9, γ 87.8
Li 0.504 0.003 0.018
Na 0.006 0.503 0.004
F 0.799 0.829 0.591
F 0.657 0.313 0.397
F 0.211 0.174 0.592
F 0.244 0.698 0.751
F 0.788 0.853 0.902
F 0.659 0.301 0.115
F 0.218 0.150 0.902
F 0.352 0.690 0.398
F 0.774 0.704 0.243
F 0.763 0.306 0.750
F 0.349 0.707 0.117
F 0.235 0.301 0.242
Li 0.502 0.500 0.608
Na 0.005 0.002 0.371
Si 0.505 0.503 0.257
Ti 0.004 0.002 0.739
Energy 12.72 meV per atom.

O14: a 4.937, b 4.873, c 8.569, α 90.1, β 89.9, γ 87.8
Na 0.503 0.003 0.004
Li 0.004 0.504 0.018
F 0.833 0.796 0.592
F 0.692 0.350 0.398
F 0.176 0.208 0.592
F 0.308 0.762 0.751
F 0.856 0.788 0.902
F 0.708 0.347 0.116
F 0.152 0.218 0.902
F 0.315 0.654 0.398
F 0.706 0.772 0.243
F 0.701 0.243 0.751
F 0.301 0.657 0.116
F 0.303 0.232 0.242
Li 0.504 0.501 0.608
Na 0.004 0.002 0.370
Si 0.504 0.502 0.257
Ti 0.004 0.003 0.739
Energy 12.73 meV per atom.

O17: a 4.849, b 4.900, c 8.686, α 89.9, β 90.0, γ 90.5
Na 0.504 0.004 0.009
Li 0.006 0.503 0.972
F 0.832 0.819 0.611
F 0.711 0.353 0.415
F 0.174 0.184 0.611
F 0.263 0.770 0.753
F 0.842 0.813 0.886
F 0.738 0.355 0.102
F 0.163 0.190 0.886
F 0.298 0.651 0.415
F 0.717 0.815 0.232
F 0.743 0.233 0.753
F 0.272 0.651 0.102
F 0.292 0.191 0.232
Li 0.506 0.505 0.623
Na 0.005 0.002 0.393
Ti 0.505 0.503 0.257
Si 0.003 0.002 0.745
Energy 21.52 meV per atom.

O18: a 4.903, b 4.836, c 8.691, α 90.0, β 90.0, γ 90.7
Li 0.503 0.002 0.970
Na 0.003 0.503 0.011
F 0.823 0.830 0.612
F 0.652 0.294 0.414
F 0.187 0.176 0.612
F 0.237 0.744 0.753
F 0.817 0.841 0.886
F 0.649 0.269 0.101
F 0.192 0.165 0.886
F 0.357 0.709 0.415
F 0.816 0.715 0.232
F 0.773 0.263 0.753
F 0.357 0.737 0.102
F 0.191 0.290 0.232
Li 0.504 0.499 0.623
Na 0.005 0.001 0.393
Ti 0.504 0.502 0.257
Si 0.005 0.003 0.746
Energy 21.54 meV per atom.

O19: a 4.559, b 5.008, c 8.879, α 90.0, β 90.1, γ 90.1
Na 0.504 0.002 0.065
Na 0.003 0.501 0.950
F 0.779 0.844 0.578
F 0.712 0.358 0.406
F 0.228 0.160 0.576
F 0.240 0.696 0.737
F 0.775 0.856 0.882
F 0.718 0.364 0.135
F 0.238 0.151 0.880
F 0.296 0.646 0.405
F 0.722 0.780 0.265
F 0.769 0.309 0.737
F 0.291 0.639 0.134
F 0.285 0.224 0.264
Li 0.504 0.502 0.598
Li 0.002 0.004 0.387
Si 0.504 0.502 0.272
Ti 0.005 0.002 0.725
Energy 31.92 meV per atom.

## Every temperature

Canonical Monte Carlo (mchammer), cooling 16 boxes of 12×6×4 cells with 1728 shared sites, for about 69 kept sweeps at each temperature. Energies are from the lowest ordering in DFT, and ± is the standard error over the boxes. Vibrations are left out. The random limit has 17.05 meV per atom (± 0.76 over refits, for its height over the lowest ordering's fitted energy), and an entropy of 0.2310 k per atom, from which the rest is integrated. Its error grows on cooling, and can take it below zero
| T (K) | Energy (meV/atom) | Heat capacity (k per shared site) | Entropy (k/atom) | Free energy (meV/atom) |
| --- | --- | --- | --- | --- |
| 40000 | 16.58 ± 0.02 | 0.000 ± 0.000 | 0.2310 | −779.60 |
| 16000 | 16.05 ± 0.02 | 0.002 ± 0.000 | 0.2307 | −302.05 |
| 9000 | 15.33 ± 0.03 | 0.006 ± 0.000 | 0.2300 | −163.04 |
| 6000 | 14.57 ± 0.02 | 0.013 ± 0.001 | 0.2288 | −103.71 |
| 4000 | 13.45 ± 0.02 | 0.027 ± 0.002 | 0.2260 | −64.47 |
| 3000 | 12.36 ± 0.03 | 0.041 ± 0.002 | 0.2224 | −45.13 |
| 2400 | 11.32 ± 0.01 | 0.067 ± 0.004 | 0.2179 | −33.73 |
| 2000 | 10.37 ± 0.02 | 0.110 ± 0.006 | 0.2128 | −26.30 |
| 1700 | 9.43 ± 0.02 | 0.120 ± 0.005 | 0.2069 | −20.87 |
| 1450 | 8.38 ± 0.01 | 0.153 ± 0.008 | 0.1991 | −16.49 |
| 1200 | 7.07 ± 0.02 | 0.196 ± 0.010 | 0.1875 | −12.32 |
| 1050 | 6.04 ± 0.02 | 0.224 ± 0.009 | 0.1768 | −9.96 |
| 900 | 4.85 ± 0.01 | 0.286 ± 0.010 | 0.1626 | −7.76 |
| 875 | 4.63 ± 0.01 | 0.290 ± 0.006 | 0.1597 | −7.41 |
| 840 | 4.32 ± 0.01 | 0.302 ± 0.010 | 0.1555 | −6.94 |
| 805 | 3.99 ± 0.01 | 0.321 ± 0.012 | 0.1509 | −6.47 |
| 780 | 3.76 ± 0.01 | 0.334 ± 0.010 | 0.1475 | −6.15 |
| 735 | 3.33 ± 0.01 | 0.321 ± 0.008 | 0.1408 | −5.59 |
| 700 | 2.98 ± 0.01 | 0.337 ± 0.012 | 0.1352 | −5.18 |
| 680 | 2.79 ± 0.01 | 0.342 ± 0.016 | 0.1320 | −4.95 |
| 665 | 2.63 ± 0.01 | 0.335 ± 0.014 | 0.1293 | −4.78 |
| 630 | 2.33 ± 0.01 | 0.320 ± 0.014 | 0.1238 | −4.40 |
| 600 | 2.04 ± 0.01 | 0.286 ± 0.018 | 0.1184 | −4.08 |
| 560 | 1.65 ± 0.02 | 0.247 ± 0.013 | 0.1107 | −3.69 |
| 520 | 1.38 ± 0.01 | 0.208 ± 0.019 | 0.1048 | −3.32 |
| 450 | 0.93 ± 0.02 | 0.126 ± 0.025 | 0.0940 | −2.71 |
| 390 | 0.65 ± 0.01 | 0.071 ± 0.016 | 0.0862 | −2.25 |
| 340 | 0.52 ± 0.01 | 0.032 ± 0.004 | 0.0820 | −1.88 |
| 300 | 0.47 ± 0.02 | 0.024 ± 0.004 | 0.0804 | −1.60 |
| 260 | 0.40 ± 0.01 | 0.017 ± 0.003 | 0.0774 | −1.33 |
| 225 | 0.38 ± 0.01 | 0.015 ± 0.002 | 0.0763 | −1.10 |
| 195 | 0.35 ± 0.01 | 0.020 ± 0.002 | 0.0748 | −0.90 |
| 170 | 0.33 ± 0.01 | 0.024 ± 0.004 | 0.0734 | −0.74 |
| 145 | 0.31 ± 0.00 | 0.024 ± 0.001 | 0.0718 | −0.59 |
| 125 | 0.29 ± 0.00 | 0.032 ± 0.001 | 0.0703 | −0.46 |
| 105 | 0.27 ± 0.00 | 0.051 ± 0.002 | 0.0677 | −0.35 |
| 90 | 0.24 ± 0.00 | 0.064 ± 0.002 | 0.0648 | −0.26 |
| 75 | 0.21 ± 0.00 | 0.110 ± 0.006 | 0.0594 | −0.18 |
| 62 | 0.15 ± 0.00 | 0.175 ± 0.017 | 0.0502 | −0.12 |
| 50 | 0.07 ± 0.00 | 0.219 ± 0.031 | 0.0330 | −0.07 |
| 40 | 0.02 ± 0.00 | 0.095 ± 0.009 | 0.0208 | −0.05 |

Order of Li/Na in those boxes. α is the Warren–Cowley parameter of a shell, with its number of neighbours: negative where unlike neighbours are commoner than by chance. The strongest wave's share of the occupations' variance, and the correlation beyond a quarter of the box along each axis (a root mean square), are near 0 without long-range order. Both leave out the order that comes from each element's preference for kinds of site, which the next table has, so they are also 0 in a crystal that is fully ordered in that way
| T (K) | α at 3.47 Å (2) | α at 3.97 Å (2) | α at 3.99 Å (2) | α at 4.33 Å (2) | α at 4.81 Å (2) | Strongest wave | Far along a | Far along b | Far along c |
| --- | --- | --- | --- | --- | --- | --- | --- | --- | --- |
| 40000 | −0.004 | 0.002 | 0.001 | 0.006 | 0.001 | 0.019 | 0.03 | 0.03 | 0.03 |
| 16000 | −0.007 | 0.009 | 0.009 | 0.009 | 0.010 | 0.020 | 0.03 | 0.03 | 0.03 |
| 9000 | 0.000 | 0.006 | 0.018 | 0.014 | 0.006 | 0.019 | 0.03 | 0.03 | 0.03 |
| 6000 | −0.001 | 0.000 | 0.032 | 0.013 | 0.017 | 0.020 | 0.03 | 0.03 | 0.03 |
| 4000 | 0.019 | −0.008 | 0.057 | 0.005 | 0.034 | 0.019 | 0.03 | 0.03 | 0.03 |
| 3000 | 0.044 | −0.028 | 0.087 | −0.012 | 0.051 | 0.018 | 0.03 | 0.03 | 0.03 |
| 2400 | 0.077 | −0.062 | 0.124 | −0.036 | 0.088 | 0.018 | 0.03 | 0.03 | 0.03 |
| 2000 | 0.123 | −0.101 | 0.166 | −0.073 | 0.127 | 0.018 | 0.03 | 0.03 | 0.03 |
| 1700 | 0.165 | −0.151 | 0.211 | −0.119 | 0.174 | 0.017 | 0.03 | 0.03 | 0.03 |
| 1450 | 0.230 | −0.210 | 0.272 | −0.182 | 0.236 | 0.016 | 0.02 | 0.02 | 0.03 |
| 1200 | 0.319 | −0.301 | 0.356 | −0.277 | 0.319 | 0.013 | 0.02 | 0.02 | 0.02 |
| 1050 | 0.403 | −0.388 | 0.436 | −0.368 | 0.406 | 0.012 | 0.02 | 0.02 | 0.02 |
| 900 | 0.515 | −0.501 | 0.539 | −0.488 | 0.515 | 0.010 | 0.02 | 0.02 | 0.02 |
| 875 | 0.537 | −0.524 | 0.560 | −0.513 | 0.538 | 0.009 | 0.01 | 0.02 | 0.02 |
| 840 | 0.568 | −0.556 | 0.589 | −0.545 | 0.567 | 0.009 | 0.01 | 0.01 | 0.01 |
| 805 | 0.600 | −0.590 | 0.619 | −0.580 | 0.600 | 0.008 | 0.01 | 0.01 | 0.01 |
| 780 | 0.625 | −0.615 | 0.641 | −0.607 | 0.624 | 0.007 | 0.01 | 0.01 | 0.01 |
| 735 | 0.670 | −0.662 | 0.683 | −0.656 | 0.669 | 0.007 | 0.01 | 0.01 | 0.01 |
| 700 | 0.707 | −0.701 | 0.719 | −0.696 | 0.707 | 0.006 | 0.01 | 0.01 | 0.01 |
| 680 | 0.727 | −0.722 | 0.738 | −0.718 | 0.727 | 0.005 | 0.01 | 0.01 | 0.01 |
| 665 | 0.745 | −0.741 | 0.755 | −0.737 | 0.745 | 0.005 | 0.01 | 0.01 | 0.01 |
| 630 | 0.779 | −0.775 | 0.786 | −0.773 | 0.779 | 0.004 | 0.01 | 0.01 | 0.01 |
| 600 | 0.811 | −0.807 | 0.817 | −0.806 | 0.811 | 0.004 | 0.01 | 0.01 | 0.01 |
| 560 | 0.854 | −0.852 | 0.857 | −0.851 | 0.854 | 0.003 | 0.00 | 0.00 | 0.00 |
| 520 | 0.885 | −0.883 | 0.887 | −0.883 | 0.885 | 0.002 | 0.00 | 0.00 | 0.00 |
| 450 | 0.936 | −0.936 | 0.937 | −0.936 | 0.936 | 0.001 | 0.00 | 0.00 | 0.00 |
| 390 | 0.968 | −0.968 | 0.968 | −0.967 | 0.968 | 0.001 | 0.00 | 0.00 | 0.00 |
| 340 | 0.982 | −0.982 | 0.982 | −0.982 | 0.982 | 0.000 | 0.00 | 0.00 | 0.00 |
| 300 | 0.987 | −0.986 | 0.987 | −0.986 | 0.986 | 0.000 | 0.00 | 0.00 | 0.00 |
| 260 | 0.994 | −0.994 | 0.994 | −0.994 | 0.994 | 0.000 | 0.00 | 0.00 | 0.00 |
| 225 | 0.995 | −0.995 | 0.995 | −0.995 | 0.995 | 0.000 | 0.00 | 0.00 | 0.00 |
| 195 | 0.997 | −0.997 | 0.997 | −0.997 | 0.997 | 0.000 | 0.00 | 0.00 | 0.00 |
| 170 | 0.998 | −0.998 | 0.998 | −0.998 | 0.998 | 0.000 | 0.00 | 0.00 | 0.00 |
| 145 | 0.999 | −0.999 | 0.999 | −0.999 | 0.999 | 0.000 | 0.00 | 0.00 | 0.00 |
| 125 | 0.999 | −0.999 | 0.999 | −0.999 | 0.999 | 0.000 | 0.00 | 0.00 | 0.00 |
| 105 | 1.000 | −1.000 | 1.000 | −1.000 | 1.000 | 0.000 | 0.00 | 0.00 | 0.00 |
| 90 | 1.000 | −1.000 | 1.000 | −1.000 | 1.000 | 0.000 | 0.00 | 0.00 | 0.00 |
| 75 | 1.000 | −1.000 | 1.000 | −1.000 | 1.000 | 0.000 | 0.00 | 0.00 | 0.00 |
| 62 | 1.000 | −1.000 | 1.000 | −1.000 | 1.000 | 0.000 | 0.00 | 0.00 | 0.00 |
| 50 | 1.000 | −1.000 | 1.000 | −1.000 | 1.000 | 0.000 | 0.00 | 0.00 | 0.00 |
| 40 | 1.000 | −1.000 | 1.000 | −1.000 | 1.000 | 0.000 | 0.00 | 0.00 | 0.00 |

Order of Si/Ti in those boxes. α is the Warren–Cowley parameter of a shell, with its number of neighbours: negative where unlike neighbours are commoner than by chance. The strongest wave's share of the occupations' variance, and the correlation beyond a quarter of the box along each axis (a root mean square), are near 0 without long-range order
| T (K) | α at 4.81 Å (2) | α at 4.95 Å (2) | α at 5.47 Å (4) | α at 5.65 Å (4) | α at 6.90 Å (4) | Strongest wave | Far along a | Far along b | Far along c |
| --- | --- | --- | --- | --- | --- | --- | --- | --- | --- |
| 40000 | 0.003 | 0.007 | −0.005 | 0.002 | −0.002 | 0.026 | 0.04 | 0.05 | 0.04 |
| 16000 | −0.002 | 0.004 | −0.001 | −0.004 | −0.001 | 0.026 | 0.04 | 0.04 | 0.04 |
| 9000 | 0.003 | −0.001 | −0.005 | −0.002 | −0.005 | 0.026 | 0.04 | 0.04 | 0.04 |
| 6000 | −0.001 | 0.006 | 0.000 | −0.002 | −0.006 | 0.027 | 0.04 | 0.05 | 0.05 |
| 4000 | 0.002 | 0.006 | −0.001 | −0.003 | −0.002 | 0.027 | 0.04 | 0.04 | 0.05 |
| 3000 | 0.009 | 0.007 | −0.004 | 0.002 | −0.007 | 0.026 | 0.05 | 0.04 | 0.05 |
| 2400 | 0.004 | 0.012 | −0.002 | 0.004 | −0.004 | 0.027 | 0.04 | 0.04 | 0.05 |
| 2000 | 0.010 | 0.004 | 0.001 | 0.004 | −0.008 | 0.026 | 0.04 | 0.04 | 0.05 |
| 1700 | 0.014 | 0.021 | 0.001 | 0.004 | −0.008 | 0.027 | 0.04 | 0.04 | 0.05 |
| 1450 | 0.019 | 0.024 | −0.001 | 0.003 | −0.014 | 0.027 | 0.04 | 0.05 | 0.05 |
| 1200 | 0.022 | 0.019 | −0.001 | 0.003 | −0.017 | 0.027 | 0.04 | 0.04 | 0.05 |
| 1050 | 0.023 | 0.030 | −0.001 | 0.007 | −0.012 | 0.027 | 0.04 | 0.05 | 0.04 |
| 900 | 0.022 | 0.035 | 0.000 | 0.008 | −0.017 | 0.027 | 0.04 | 0.05 | 0.04 |
| 875 | 0.024 | 0.032 | 0.000 | 0.012 | −0.015 | 0.027 | 0.04 | 0.05 | 0.05 |
| 840 | 0.026 | 0.035 | −0.002 | 0.011 | −0.015 | 0.027 | 0.04 | 0.04 | 0.04 |
| 805 | 0.026 | 0.035 | 0.001 | 0.011 | −0.019 | 0.027 | 0.04 | 0.04 | 0.04 |
| 780 | 0.027 | 0.038 | 0.000 | 0.014 | −0.018 | 0.027 | 0.04 | 0.05 | 0.05 |
| 735 | 0.031 | 0.038 | 0.004 | 0.013 | −0.021 | 0.027 | 0.04 | 0.04 | 0.05 |
| 700 | 0.030 | 0.042 | 0.002 | 0.013 | −0.022 | 0.028 | 0.04 | 0.05 | 0.05 |
| 680 | 0.030 | 0.042 | 0.003 | 0.014 | −0.021 | 0.027 | 0.04 | 0.04 | 0.05 |
| 665 | 0.029 | 0.041 | 0.002 | 0.014 | −0.024 | 0.027 | 0.04 | 0.04 | 0.05 |
| 630 | 0.034 | 0.042 | 0.004 | 0.016 | −0.025 | 0.027 | 0.04 | 0.04 | 0.04 |
| 600 | 0.035 | 0.045 | 0.004 | 0.017 | −0.025 | 0.027 | 0.04 | 0.04 | 0.05 |
| 560 | 0.035 | 0.049 | 0.007 | 0.017 | −0.028 | 0.027 | 0.04 | 0.05 | 0.04 |
| 520 | 0.036 | 0.051 | 0.008 | 0.020 | −0.028 | 0.027 | 0.04 | 0.05 | 0.05 |
| 450 | 0.038 | 0.062 | 0.015 | 0.022 | −0.035 | 0.028 | 0.05 | 0.05 | 0.04 |
| 390 | 0.043 | 0.068 | 0.019 | 0.027 | −0.041 | 0.028 | 0.04 | 0.05 | 0.05 |
| 340 | 0.052 | 0.073 | 0.021 | 0.033 | −0.044 | 0.029 | 0.04 | 0.04 | 0.05 |
| 300 | 0.048 | 0.086 | 0.025 | 0.041 | −0.053 | 0.029 | 0.04 | 0.05 | 0.04 |
| 260 | 0.059 | 0.096 | 0.030 | 0.047 | −0.059 | 0.029 | 0.04 | 0.05 | 0.04 |
| 225 | 0.060 | 0.111 | 0.039 | 0.052 | −0.061 | 0.031 | 0.04 | 0.05 | 0.05 |
| 195 | 0.069 | 0.126 | 0.046 | 0.069 | −0.072 | 0.032 | 0.05 | 0.06 | 0.05 |
| 170 | 0.073 | 0.138 | 0.055 | 0.081 | −0.079 | 0.032 | 0.05 | 0.05 | 0.05 |
| 145 | 0.078 | 0.170 | 0.066 | 0.099 | −0.086 | 0.033 | 0.05 | 0.06 | 0.05 |
| 125 | 0.085 | 0.193 | 0.080 | 0.117 | −0.092 | 0.036 | 0.05 | 0.07 | 0.05 |
| 105 | 0.089 | 0.228 | 0.101 | 0.141 | −0.104 | 0.042 | 0.05 | 0.09 | 0.06 |
| 90 | 0.097 | 0.277 | 0.129 | 0.175 | −0.097 | 0.049 | 0.06 | 0.12 | 0.07 |
| 75 | 0.071 | 0.366 | 0.177 | 0.225 | −0.103 | 0.076 | 0.07 | 0.20 | 0.12 |
| 62 | 0.002 | 0.509 | 0.241 | 0.282 | −0.122 | 0.147 | 0.10 | 0.35 | 0.22 |
| 50 | −0.060 | 0.735 | 0.370 | 0.389 | −0.102 | 0.363 | 0.24 | 0.63 | 0.48 |
| 40 | −0.091 | 0.863 | 0.427 | 0.432 | −0.103 | 0.477 | 0.32 | 0.80 | 0.57 |

The three sizes side by side, as 4×4×2 / 6×6×4 / 12×6×4 cells, with about 2667 / 194 / 69 kept sweeps at each temperature. A larger box whose energy stays above a smaller one's may have fallen out of equilibrium, and its entropy is then too high
| T (K) | Energy (meV/atom) | Heat capacity (k per shared site) | Strongest wave of Li/Na |
| --- | --- | --- | --- |
| 40000 | 16.56 / 16.54 / 16.58 | 0.00 / 0.00 / 0.00 | 0.12 / 0.04 / 0.02 |
| 16000 | 16.07 / 16.02 / 16.05 | 0.00 / 0.00 / 0.00 | 0.12 / 0.04 / 0.02 |
| 9000 | 15.36 / 15.33 / 15.33 | 0.01 / 0.01 / 0.01 | 0.13 / 0.04 / 0.02 |
| 6000 | 14.54 / 14.59 / 14.57 | 0.01 / 0.01 / 0.01 | 0.12 / 0.03 / 0.02 |
| 4000 | 13.45 / 13.46 / 13.45 | 0.03 / 0.03 / 0.03 | 0.12 / 0.03 / 0.02 |
| 3000 | 12.31 / 12.36 / 12.36 | 0.05 / 0.05 / 0.04 | 0.12 / 0.03 / 0.02 |
| 2400 | 11.29 / 11.37 / 11.32 | 0.07 / 0.07 / 0.07 | 0.11 / 0.03 / 0.02 |
| 2000 | 10.33 / 10.38 / 10.37 | 0.10 / 0.10 / 0.11 | 0.11 / 0.03 / 0.02 |
| 1700 | 9.35 / 9.39 / 9.43 | 0.13 / 0.13 / 0.12 | 0.10 / 0.03 / 0.02 |
| 1450 | 8.38 / 8.42 / 8.38 | 0.17 / 0.16 / 0.15 | 0.09 / 0.03 / 0.02 |
| 1200 | 6.97 / 7.07 / 7.07 | 0.22 / 0.22 / 0.20 | 0.08 / 0.02 / 0.01 |
| 1050 | 5.98 / 6.04 / 6.04 | 0.24 / 0.26 / 0.22 | 0.07 / 0.02 / 0.01 |
| 900 | 4.77 / 4.84 / 4.85 | 0.31 / 0.31 / 0.29 | 0.06 / 0.02 / 0.01 |
| 875 | 4.52 / 4.59 / 4.63 | 0.31 / 0.30 / 0.29 | 0.05 / 0.02 / 0.01 |
| 840 | 4.21 / 4.32 / 4.32 | 0.32 / 0.33 / 0.30 | 0.05 / 0.02 / 0.01 |
| 805 | 3.86 / 3.98 / 3.99 | 0.33 / 0.33 / 0.32 | 0.05 / 0.01 / 0.01 |
| 780 | 3.67 / 3.73 / 3.76 | 0.33 / 0.34 / 0.33 | 0.04 / 0.01 / 0.01 |
| 735 | 3.20 / 3.32 / 3.33 | 0.33 / 0.34 / 0.32 | 0.04 / 0.01 / 0.01 |
| 700 | 2.85 / 2.98 / 2.98 | 0.34 / 0.33 / 0.34 | 0.03 / 0.01 / 0.01 |
| 680 | 2.65 / 2.76 / 2.79 | 0.34 / 0.34 / 0.34 | 0.03 / 0.01 / 0.01 |
| 665 | 2.53 / 2.64 / 2.63 | 0.34 / 0.34 / 0.34 | 0.03 / 0.01 / 0.00 |
| 630 | 2.18 / 2.31 / 2.33 | 0.33 / 0.30 / 0.32 | 0.02 / 0.01 / 0.00 |
| 600 | 1.89 / 2.01 / 2.04 | 0.30 / 0.31 / 0.29 | 0.02 / 0.01 / 0.00 |
| 560 | 1.57 / 1.66 / 1.65 | 0.30 / 0.26 / 0.25 | 0.01 / 0.01 / 0.00 |
| 520 | 1.23 / 1.36 / 1.38 | 0.26 / 0.24 / 0.21 | 0.01 / 0.00 / 0.00 |
| 450 | 0.77 / 0.87 / 0.93 | 0.19 / 0.13 / 0.13 | 0.00 / 0.00 / 0.00 |
| 390 | 0.53 / 0.60 / 0.65 | 0.12 / 0.09 / 0.07 | 0.00 / 0.00 / 0.00 |
| 340 | 0.41 / 0.50 / 0.52 | 0.04 / 0.06 / 0.03 | 0.00 / 0.00 / 0.00 |
| 300 | 0.37 / 0.41 / 0.47 | 0.02 / 0.02 / 0.02 | 0.00 / 0.00 / 0.00 |
| 260 | 0.36 / 0.38 / 0.40 | 0.01 / 0.02 / 0.02 | 0.00 / 0.00 / 0.00 |
| 225 | 0.35 / 0.35 / 0.38 | 0.01 / 0.02 / 0.02 | 0.00 / 0.00 / 0.00 |
| 195 | 0.33 / 0.33 / 0.35 | 0.02 / 0.01 / 0.02 | 0.00 / 0.00 / 0.00 |
| 170 | 0.32 / 0.32 / 0.33 | 0.02 / 0.02 / 0.02 | 0.00 / 0.00 / 0.00 |
| 145 | 0.30 / 0.30 / 0.31 | 0.03 / 0.03 / 0.02 | 0.00 / 0.00 / 0.00 |
| 125 | 0.28 / 0.29 / 0.29 | 0.04 / 0.03 / 0.03 | 0.00 / 0.00 / 0.00 |
| 105 | 0.25 / 0.26 / 0.27 | 0.05 / 0.04 / 0.05 | 0.00 / 0.00 / 0.00 |
| 90 | 0.23 / 0.24 / 0.24 | 0.08 / 0.07 / 0.06 | 0.00 / 0.00 / 0.00 |
| 75 | 0.19 / 0.20 / 0.21 | 0.12 / 0.10 / 0.11 | 0.00 / 0.00 / 0.00 |
| 62 | 0.13 / 0.14 / 0.15 | 0.19 / 0.20 / 0.18 | 0.00 / 0.00 / 0.00 |
| 50 | 0.05 / 0.07 / 0.07 | 0.20 / 0.18 / 0.22 | 0.00 / 0.00 / 0.00 |
| 40 | 0.00 / 0.02 / 0.02 | 0.13 / 0.10 / 0.10 | 0.00 / 0.00 / 0.00 |
